# Thermal expansion and heat capacity: Al2ZnW3O13, polymorph F1

The nominal charges in Al2ZnW3O13 are Al +3, Zn +2, W +6 and O -2.

Thermal expansion and heat capacity of polymorph F1, from harmonic phonons in the learned potential
Polymorph F1's values are those of ordering F1-1 (P1, 19 atoms) alone. It stands for 100% of the weight at 300 K, which is its own and that of any other orderings that weren't calculated and are assigned to it. It is periodic, so disorder among the sites isn't included.
| At 300 K | Value | Error bar | The bar covers |
| --- | --- | --- | --- |
| Volume expansion, first order (10⁻⁶/K) | 13.7 | ±1.2 | supercell, mesh and strain; the two theories |
| Volume expansion, quasi-harmonic over volume (10⁻⁶/K) | 14.9 | ±1.3 | the two theories; the fit's range |
| Grüneisen parameter, αBV/Cv | 0.54 | ±0.05 | supercell, mesh and strain; the two theories |
| Cp (J/(K mol of atoms)) | 17.46 | ±0.01 | supercell, mesh and strain; the expansion's bar |
| Vibrational entropy (J/(K mol of atoms)) | 17.20 | ±0.01 | supercell, mesh and strain |
| Static bulk modulus (GPa) | 98.8 | ±0.1 | supercell, mesh and strain |
| Bulk modulus, quasi-harmonic over volume (GPa) | 94.4 | ±2.3 | the fit's range |
| Cp (J/(g K)) | 0.378 | ±0.001 | supercell, mesh and strain; the expansion's bar |
| Debye temperature of the hot limit, from the mean square frequency (K) | 942 | not calculated | nothing |

Linear expansion of F1 at 300 K, to first order (10⁻⁶/K)
| Run | Along a | Along b | Along c | Least principal value | Middle | Greatest |
| --- | --- | --- | --- | --- | --- | --- |
| Main | 6.6 | 3.3 | 3.1 | 0.3 | 5.6 | 7.8 |
| Repeated with other settings | 6.6 | 3.1 | 3.3 | 0.5 | 5.6 | 7.7 |

Against temperature
| T (K) | Volume expansion, first order (10⁻⁶/K) | Volume expansion, quasi-harmonic over volume (10⁻⁶/K) | Cp, first order (J/(g K)) | Bulk modulus, quasi-harmonic over volume (GPa) |
| --- | --- | --- | --- | --- |
| 100 | 4.2 | 4.7 | 0.143 | 96.4 |
| 200 | 10.1 | 10.9 | 0.288 | 95.5 |
| 300 | 13.7 | 14.9 | 0.378 | 94.4 |
| 400 | 15.7 | 17.3 | 0.431 | 93.3 |
| 600 | 17.7 | 20.2 | 0.485 | 90.7 |
| 900 | 18.8 | 22.8 | 0.517 | 86.8 |

Sources of the error bar on the first-order volume expansion of F1, added in quadrature
| Source | Arithmetic | Change (10⁻⁶/K) |
| --- | --- | --- |
| supercell, mesh and strain | 13.74 − 13.67 | 0.07 |
| the two theories | 14.89 − 13.67 | 1.22 |

Limits and warnings
No bar covers anharmonicity beyond the quasi-harmonic level or the functional's error.
No separate long-range electric term is added to the phonons, so the splitting of longitudinal from transverse optical modes is missing at Γ and rough near it.
Values above room temperature assume that the phase survives.

Wall time and hardware
The relaxation and the phonons at rest, under strain and at each volume, with their tests, in the learned potential, for F1 (19 atoms in the cell): 101 s on one H100 and 20 CPU cores, both shared with up to five other calculations.
